# A search for the full decomposition for F1-1: K3RbV8Ag3AuO24

Its self-consistent runs, the preliminary ones and those for corrections included. Energies and band edges depend on the cutoff and k-points, and different programs and functionals share no zero
| Program | Functional | Cutoff (eV) | Cell | Å³/atom | k-points | Energy (eV) | Pressure (GPa) | Largest force (eV/Å) |
| --- | --- | --- | --- | --- | --- | --- | --- | --- |
| VASP | r2scan+rvv10 (spin) | 500 | Ag2Au2O4 | 14.526 | 18 | −161.27386 |  | 0.0657 |
| VASP | r2scan+rvv10 | 600 | Ag2Au2O4 | 14.085 | 11 | −161.33300 | 0.041 | 0.0013 |
| VASP | r2scan+rvv10 | 600 | Ag2Au2O4 | 14.103 | 18 | −161.32887 | −0.028 | 0.0041 |
| VASP | r2scan+rvv10 | 600 | Ag2Au2O4 | 14.103 | 66 | −161.33318 | −0.001 | 0.0076 |
| VASP | r2scan+rvv10 | 600 | Ag2Au2O4 | 14.103 | 63 | −161.33326 | 0.000 | 0.0076 |
| VASP | r2scan+rvv10 (spin) | 500 | V4Ag4O12 | 12.446 | 9 | −245.12020 |  | 0.6026 |
| VASP | r2scan+rvv10 | 600 | V4Ag4O12 | 12.219 | 6 | −245.32517 | 0.113 | 0.0367 |
| VASP | r2scan+rvv10 | 600 | V4Ag4O12 | 12.219 | 33 | −245.32149 | 0.077 | 0.0368 |
| VASP | r2scan+rvv10 (spin) | 500 | K3V5O14 | 14.844 | 8 | −240.78614 |  | 0.8259 |
| VASP | r2scan+rvv10 | 600 | K3V5O14 | 14.301 | 6 | −240.95703 | −0.049 | 0.0113 |
| VASP | r2scan+rvv10 | 600 | K3V5O14 | 14.301 | 16 | −240.95821 | −0.031 | 0.0108 |
| VASP | r2scan+rvv10 (spin) | 500 | Rb3V5O14 | 15.825 | 8 | −264.05617 |  | 0.8256 |
| VASP | r2scan+rvv10 | 600 | Rb3V5O14 | 15.197 | 4 | −264.22928 | −0.039 | 0.0121 |
| VASP | r2scan+rvv10 | 600 | Rb3V5O14 | 15.197 | 16 | −264.22992 | −0.022 | 0.0150 |
| VASP | r2scan+rvv10 (spin) | 500 | K2V4Ag2O12 | 14.978 | 9 | −230.82541 |  | 0.5383 |
| VASP | r2scan+rvv10 | 600 | K2V4Ag2O12 | 14.632 | 6 | −231.00874 | −0.023 | 0.0304 |
| VASP | r2scan+rvv10 | 600 | K2V4Ag2O12 | 14.632 | 24 | −231.00837 | −0.032 | 0.0303 |
| VASP | r2scan+rvv10 (spin) | 500 | Au1V8 | 13.632 | 11 | −176.37109 |  | 0.0915 |
| VASP | r2scan+rvv10 | 600 | Au1V8 | 13.548 | 15 | −176.46699 | −0.001 | 0.0014 |
| VASP | r2scan+rvv10 (spin) | 500 | Au1V8 | 13.548 | 29 | −176.33494 |  | 0.0632 |
| VASP | r2scan+rvv10 | 500 | Au1V8 | 13.548 | 29 | −176.33494 |  | 0.0620 |
| VASP | r2scan+rvv10 (spin) | 500 | Au1V8 | 13.548 | 29 | −176.33493 |  | 0.0634 |
| VASP | r2scan+rvv10 (spin) | 500 | Au1V8 | 13.548 | 31 | −176.33424 |  | 0.0637 |
| VASP | r2scan+rvv10 (spin) | 500 | Au1V8 | 13.548 | 55 | −176.33475 |  | 0.0647 |
| VASP | r2scan+rvv10 | 600 | Au1V8 | 13.548 | 48 | −176.45783 | −0.025 | 0.0625 |
| VASP | r2scan+rvv10 (spin) | 500 | Au1V7 | 13.775 | 8 | −160.50691 |  | 0.1656 |
| VASP | r2scan+rvv10 (spin) | 600 | Au1V7 | 13.657 | 11 | −160.61254 | 0.268 | 0.0092 |
| VASP | r2scan+rvv10 (spin) | 600 | Au1V7 | 13.656 | 11 | −160.61260 | 0.284 | 0.0097 |
| VASP | r2scan+rvv10 (spin) | 500 | Au1V7 | 13.657 | 22 | −160.50947 |  | 0.0863 |
| VASP | r2scan+rvv10 | 500 | Au1V7 | 13.657 | 22 | −160.50947 |  | 0.0862 |
| VASP | r2scan+rvv10 (spin) | 500 | Au1V7 | 13.657 | 22 | −160.50947 |  | 0.0856 |
| VASP | r2scan+rvv10 (spin) | 500 | Au1V7 | 13.657 | 54 | −160.50949 |  | 0.0867 |
| VASP | r2scan+rvv10 (spin) | 500 | Au1V7 | 13.657 | 46 | −160.50944 |  | 0.0855 |
| VASP | r2scan+rvv10 | 600 | Au1V7 | 13.657 | 35 | −160.62508 | 0.119 | 0.0596 |
| VASP | r2scan+rvv10 (spin) | 500 | K6Au4 | 33.345 | 8 | −249.13063 |  | 0.1047 |
| VASP | r2scan+rvv10 | 600 | K6Au4 | 32.311 | 12 | −249.11369 | 0.014 | 0.0104 |
| VASP | r2scan+rvv10 (spin) | 500 | K6Au4 | 32.311 | 33 | −249.09596 |  | 0.0223 |
| VASP | r2scan+rvv10 | 500 | K6Au4 | 32.311 | 33 | −249.09596 |  | 0.0238 |
| VASP | r2scan+rvv10 | 600 | K6Au4 | 32.311 | 44 | −249.12768 | 0.219 | 0.0237 |
